# A comparison of methods: Sn2B2OF8 (part 2 of 2)

The nominal charges in Sn2B2OF8 are Sn +2, B +3, O -2 and F -1.

VASP's OUTCAR for polymorph S93, relaxed in r2SCAN+D3(BJ)
  FREE ENERGIE OF THE ION-ELECTRON SYSTEM (eV)
  ---------------------------------------------------
  free  energy   TOTEN  =      -261.66216295 eV
  energy  without entropy=     -261.66216295  energy(sigma->0) =     -261.66216295
 Edisp (eV)   -1.19747
  in kB      -3.26044    -3.23992    -3.20393    -0.00886     0.01878     0.03440
  external pressure =       -3.23 kB  Pullay stress =        0.00 kB
 VOLUME and BASIS-vectors are now :
 -----------------------------------------------------------------------------
  energy-cutoff  :      600.00
  volume of cell :      361.88
      direct lattice vectors                 reciprocal lattice vectors
     4.689864377  0.001459888  0.000744167     0.213255050 -0.073711425 -0.039844525
     2.346085227  6.786722254  0.001394284    -0.000045875  0.147362388  0.000022629
     2.124216056 -0.001084866 11.371192532    -0.000013950 -0.000013245  0.087944129
  length of vectors
     4.689864663  7.180788034 11.567900182     0.229125897  0.147362397  0.087944131

VASP's OUTCAR for polymorph S93, relaxed in r2SCAN+D4
  FREE ENERGIE OF THE ION-ELECTRON SYSTEM (eV)
  ---------------------------------------------------
  free  energy   TOTEN  =      -261.74913363 eV
  energy  without entropy=     -261.74913363  energy(sigma->0) =     -261.74913363
  Edisp (eV):   -1.28614
  in kB      -2.56001    -2.50117    -2.58116    -0.01028     0.01830    -0.13588
  external pressure =       -2.55 kB  Pullay stress =        0.00 kB
 VOLUME and BASIS-vectors are now :
 -----------------------------------------------------------------------------
  energy-cutoff  :      600.00
  volume of cell :      361.67
      direct lattice vectors                 reciprocal lattice vectors
     4.688964472  0.001432738 -0.002698556     0.213266378 -0.073711787 -0.039702659
     2.345595982  6.786596199 -0.000387231    -0.000045014  0.147364830  0.000023928
     2.115410585 -0.001199208 11.365343294     0.000050636 -0.000012481  0.087977357
  length of vectors
     4.688965467  7.180508940 11.560535955     0.229111931  0.147364839  0.087977373

VASP's OUTCAR for polymorph S93, relaxed in r2SCAN+rVV10
  FREE ENERGIE OF THE ION-ELECTRON SYSTEM (eV)
  ---------------------------------------------------
  free  energy   TOTEN  =      -254.00243818 eV
  energy  without entropy=     -254.00243818  energy(sigma->0) =     -254.00243818
  in kB      -3.44274    -3.37056    -3.31485     0.03292     0.00408    -0.02751
  external pressure =       -3.38 kB  Pullay stress =        0.00 kB
 VOLUME and BASIS-vectors are now :
 -----------------------------------------------------------------------------
  energy-cutoff  :      600.00
  volume of cell :      354.19
      direct lattice vectors                 reciprocal lattice vectors
     4.639357678  0.001906441  0.010965395     0.215670874 -0.073995171 -0.039511287
     2.315946475  6.746737974  0.006483500    -0.000061075  0.148240678  0.000067095
     2.072799112 -0.004270572 11.322293715    -0.000208838 -0.000013225  0.088359554
  length of vectors
     4.639371028  7.133170641 11.510466948     0.231409492  0.148240706  0.088359802

VASP's OUTCAR for polymorph S108, relaxed in r2SCAN+D3(BJ)
  FREE ENERGIE OF THE ION-ELECTRON SYSTEM (eV)
  ---------------------------------------------------
  free  energy   TOTEN  =      -261.64304320 eV
  energy  without entropy=     -261.64304320  energy(sigma->0) =     -261.64304320
 Edisp (eV)   -1.13943
  in kB      -3.50723    -3.27497    -3.19713    -0.00999    -0.14175    -0.05089
  external pressure =       -3.33 kB  Pullay stress =        0.00 kB
 VOLUME and BASIS-vectors are now :
 -----------------------------------------------------------------------------
  energy-cutoff  :      600.00
  volume of cell :      380.41
      direct lattice vectors                 reciprocal lattice vectors
     7.089898732 -0.012594332 -0.025428485     0.141215507  0.035854564  0.029576366
    -1.807754151  7.129844122 -0.011987069     0.000287225  0.140346120  0.010571962
    -1.434864366 -0.564694108  7.535474803     0.000476989  0.000344247  0.132822262
  length of vectors
     7.089955518  7.355460283  7.691625036     0.148667854  0.140744031  0.132823565

VASP's OUTCAR for polymorph S108, relaxed in r2SCAN+D4
  FREE ENERGIE OF THE ION-ELECTRON SYSTEM (eV)
  ---------------------------------------------------
  free  energy   TOTEN  =      -261.72595969 eV
  energy  without entropy=     -261.72595969  energy(sigma->0) =     -261.72595969
  Edisp (eV):   -1.22188
  in kB      -3.61723    -3.27256    -3.21875     0.01497    -0.08699    -0.08311
  external pressure =       -3.37 kB  Pullay stress =        0.00 kB
 VOLUME and BASIS-vectors are now :
 -----------------------------------------------------------------------------
  energy-cutoff  :      600.00
  volume of cell :      380.71
      direct lattice vectors                 reciprocal lattice vectors
     7.091275902 -0.012732937 -0.023796502     0.141181812  0.035845413  0.029532192
    -1.808242219  7.131830680 -0.011936206     0.000287367  0.140306986  0.010559363
    -1.433400296 -0.564328214  7.537490836     0.000446178  0.000335354  0.132780102
  length of vectors
     7.091327260  7.357505776  7.693300387     0.148624857  0.140704062  0.132781275

VASP's OUTCAR for polymorph S195, relaxed in r2SCAN+D3(BJ)
  FREE ENERGIE OF THE ION-ELECTRON SYSTEM (eV)
  ---------------------------------------------------
  free  energy   TOTEN  =      -261.49426365 eV
  energy  without entropy=     -261.49426365  energy(sigma->0) =     -261.49426365
 Edisp (eV)   -1.14035
  in kB      -3.69429    -3.52594    -3.58393    -0.07656    -0.01409    -0.28308
  external pressure =       -3.60 kB  Pullay stress =        0.00 kB
 VOLUME and BASIS-vectors are now :
 -----------------------------------------------------------------------------
  energy-cutoff  :      600.00
  volume of cell :      376.86
      direct lattice vectors                 reciprocal lattice vectors
     6.625435022  0.000797765 -0.009765612     0.150866869 -0.000327145 -0.045222432
     0.016208630  7.352199622  0.000887015    -0.000016289  0.136013746  0.000060187
     2.318036429 -0.003144388  7.733240177     0.000190518 -0.000016014  0.129254788
  length of vectors
     6.625442267  7.352217542  8.073184403     0.157499167  0.136013760  0.129254930

VASP's OUTCAR for polymorph S195, relaxed in r2SCAN+D4
  FREE ENERGIE OF THE ION-ELECTRON SYSTEM (eV)
  ---------------------------------------------------
  free  energy   TOTEN  =      -261.57995145 eV
  energy  without entropy=     -261.57995145  energy(sigma->0) =     -261.57995145
  Edisp (eV):   -1.22486
  in kB      -3.16601    -3.30904    -3.29753    -0.07249    -0.01644    -0.25464
  external pressure =       -3.26 kB  Pullay stress =        0.00 kB
 VOLUME and BASIS-vectors are now :
 -----------------------------------------------------------------------------
  energy-cutoff  :      600.00
  volume of cell :      377.74
      direct lattice vectors                 reciprocal lattice vectors
     6.629105520  0.001100864 -0.011087789     0.150774461 -0.000333195 -0.045144902
     0.016552433  7.357528363  0.000978827    -0.000022473  0.135915251  0.000058372
     2.317789054 -0.002941265  7.740948813     0.000215965 -0.000017663  0.129118459
  length of vectors
     6.629114884  7.357547048  8.080497712     0.157388409  0.135915265  0.129118641

VASP's OUTCAR for polymorph S195, relaxed in r2SCAN+rVV10
  FREE ENERGIE OF THE ION-ELECTRON SYSTEM (eV)
  ---------------------------------------------------
  free  energy   TOTEN  =      -253.78870617 eV
  energy  without entropy=     -253.78870617  energy(sigma->0) =     -253.78870617
  in kB      -3.30304    -3.92889    -3.87385     0.04658     0.03408     0.09069
  external pressure =       -3.70 kB  Pullay stress =        0.00 kB
 VOLUME and BASIS-vectors are now :
 -----------------------------------------------------------------------------
  energy-cutoff  :      600.00
  volume of cell :      369.16
      direct lattice vectors                 reciprocal lattice vectors
     6.595586526 -0.003181863 -0.034141096     0.151375033 -0.000387962 -0.046619472
     0.018779357  7.296678982  0.000255004     0.000066550  0.137048475  0.000083949
     2.358603225 -0.005836529  7.658514612     0.000674817 -0.000006293  0.130365794
  length of vectors
     6.595675656  7.296703153  8.013481722     0.158391686  0.137048517  0.130367541

VASP's OUTCAR for Sn2BF7, relaxed in r2SCAN+D3(BJ)
  FREE ENERGIE OF THE ION-ELECTRON SYSTEM (eV)
  ---------------------------------------------------
  free  energy   TOTEN  =      -424.29018172 eV
  energy  without entropy=     -424.29018172  energy(sigma->0) =     -424.29018172
 Edisp (eV)   -1.89884
  in kB      -3.29425    -2.87739    -3.41401     0.00000     0.00000     0.00000
  external pressure =       -3.20 kB  Pullay stress =        0.00 kB
 VOLUME and BASIS-vectors are now :
 -----------------------------------------------------------------------------
  energy-cutoff  :      600.00
  volume of cell :      632.73
      direct lattice vectors                 reciprocal lattice vectors
     0.000000000 -5.333282467  0.000000000     0.000000000 -0.187501788  0.000000000
    -8.588006600  0.000000000  0.000000000    -0.116441457  0.000000000  0.000000000
     0.000000000  0.000000000-13.814334544     0.000000000  0.000000000 -0.072388576
  length of vectors
     5.333282467  8.588006600 13.814334544     0.187501788  0.116441457  0.072388576

VASP's OUTCAR for Sn2BF7, relaxed in r2SCAN+D4
  FREE ENERGIE OF THE ION-ELECTRON SYSTEM (eV)
  ---------------------------------------------------
  free  energy   TOTEN  =      -424.48441364 eV
  energy  without entropy=     -424.48441364  energy(sigma->0) =     -424.48441364
  Edisp (eV):   -2.10076
  in kB      -3.52856    -3.12259    -3.55142     0.00000     0.00000     0.00000
  external pressure =       -3.40 kB  Pullay stress =        0.00 kB
 VOLUME and BASIS-vectors are now :
 -----------------------------------------------------------------------------
  energy-cutoff  :      600.00
  volume of cell :      629.63
      direct lattice vectors                 reciprocal lattice vectors
     0.000000000 -5.332124297  0.000000000     0.000000000 -0.187542515  0.000000000
    -8.560334765  0.000000000  0.000000000    -0.116817861  0.000000000  0.000000000
     0.000000000  0.000000000-13.794076867     0.000000000  0.000000000 -0.072494884
  length of vectors
     5.332124297  8.560334765 13.794076867     0.187542515  0.116817861  0.072494884

VASP's OUTCAR for SnB2F8, relaxed in r2SCAN+D3(BJ)
  FREE ENERGIE OF THE ION-ELECTRON SYSTEM (eV)
  ---------------------------------------------------
  free  energy   TOTEN  =       -96.3871347651 eV
  energy  without entropy=      -96.3871347651  energy(sigma->0) =      -96.38713477
 Edisp (eV)   -0.42662
  in kB      -4.22090    -3.86359    -4.37935    -0.00000     0.00000     0.26249
  external pressure =       -4.15 kB  Pullay stress =        0.00 kB
 VOLUME and BASIS-vectors are now :
 -----------------------------------------------------------------------------
  energy-cutoff  :      600.00
  volume of cell :      136.12
      direct lattice vectors                 reciprocal lattice vectors
     0.000000000 -5.084447761  0.000000000    -0.105125414 -0.196678193 -0.046553447
    -4.752831476  2.542223880 -0.007660468    -0.210250829 -0.000000000 -0.093106894
     2.492551276  0.000000000 -5.628594744     0.000286150 -0.000000000 -0.177537521
  length of vectors
     5.084447761  5.390024859  6.155801382     0.227817664  0.229944134  0.177537752

VASP's OUTCAR for SnB2F8, relaxed in r2SCAN+D4
  FREE ENERGIE OF THE ION-ELECTRON SYSTEM (eV)
  ---------------------------------------------------
  free  energy   TOTEN  =       -96.4232556502 eV
  energy  without entropy=      -96.4232556502  energy(sigma->0) =      -96.42325565
  Edisp (eV):   -0.46276
  in kB      -4.29828    -4.00051    -4.42216     0.00000     0.00000     0.25661
  external pressure =       -4.24 kB  Pullay stress =        0.00 kB
 VOLUME and BASIS-vectors are now :
 -----------------------------------------------------------------------------
  energy-cutoff  :      600.00
  volume of cell :      136.16
      direct lattice vectors                 reciprocal lattice vectors
     0.000000000 -5.084278582  0.000000000    -0.105146524 -0.196684738 -0.046532824
    -4.751999407  2.542139291 -0.007387871    -0.210293049 -0.000000000 -0.093065647
     2.492439110  0.000000000 -5.631966609     0.000275857 -0.000000000 -0.177435790
  length of vectors
     5.084278582  5.389250887  6.158839225     0.227828842  0.229966043  0.177436004

VASP's OUTCAR for SnB2O3F2, relaxed in r2SCAN+D3(BJ)
  FREE ENERGIE OF THE ION-ELECTRON SYSTEM (eV)
  ---------------------------------------------------
  free  energy   TOTEN  =       -84.2703671122 eV
  energy  without entropy=      -84.2703671122  energy(sigma->0) =      -84.27036711
 Edisp (eV)   -0.51312
  in kB      -3.42199    -3.42199    -3.38067     0.00000     0.00000    -0.00000
  external pressure =       -3.41 kB  Pullay stress =        0.00 kB
 VOLUME and BASIS-vectors are now :
 -----------------------------------------------------------------------------
  energy-cutoff  :      600.00
  volume of cell :       82.56
      direct lattice vectors                 reciprocal lattice vectors
     4.501216767  0.000000000  0.000000000     0.222162151  0.128265378  0.000000000
    -2.250608383  3.898168068  0.000000000     0.000000000  0.256530756  0.000000000
     0.000000000  0.000000000  4.705065294     0.000000000  0.000000000  0.212536902
  length of vectors
     4.501216767  4.501216767  4.705065294     0.256530756  0.256530756  0.212536902

VASP's OUTCAR for SnB2O3F2, relaxed in r2SCAN+D4
  FREE ENERGIE OF THE ION-ELECTRON SYSTEM (eV)
  ---------------------------------------------------
  free  energy   TOTEN  =       -84.3178980310 eV
  energy  without entropy=      -84.3178980310  energy(sigma->0) =      -84.31789803
  Edisp (eV):   -0.55832
  in kB      -3.87091    -3.87091    -3.20539     0.00000     0.00000     0.00000
  external pressure =       -3.65 kB  Pullay stress =        0.00 kB
 VOLUME and BASIS-vectors are now :
 -----------------------------------------------------------------------------
  energy-cutoff  :      600.00
  volume of cell :       83.34
      direct lattice vectors                 reciprocal lattice vectors
     4.508584640  0.000000000  0.000000000     0.221799097  0.128055768  0.000000000
    -2.254292320  3.904548833  0.000000000     0.000000000  0.256111536  0.000000000
     0.000000000  0.000000000  4.734130235     0.000000000  0.000000000  0.211232043
  length of vectors
     4.508584640  4.508584640  4.734130235     0.256111536  0.256111536  0.211232043

VASP's OUTCAR for SnB5O7F3, relaxed in r2SCAN+D3(BJ)
  FREE ENERGIE OF THE ION-ELECTRON SYSTEM (eV)
  ---------------------------------------------------
  free  energy   TOTEN  =      -309.57813000 eV
  energy  without entropy=     -309.57813000  energy(sigma->0) =     -309.57813000
 Edisp (eV)   -1.62867
  in kB      -2.82770    -3.03217    -2.51432    -0.00000     0.00000     0.00000
  external pressure =       -2.79 kB  Pullay stress =        0.00 kB
 VOLUME and BASIS-vectors are now :
 -----------------------------------------------------------------------------
  energy-cutoff  :      600.00
  volume of cell :      342.54
      direct lattice vectors                 reciprocal lattice vectors
     4.979116364 -4.300677683  0.000000000     0.100419425 -0.116260747  0.000000000
     4.979116364  4.300677683  0.000000000     0.100419425  0.116260747  0.000000000
     0.000000000  0.000000000  7.998086600     0.000000000  0.000000000  0.125029904
  length of vectors
     6.579318225  6.579318225  7.998086600     0.153624940  0.153624940  0.125029904

VASP's OUTCAR for SnB5O7F3, relaxed in r2SCAN+D4
  FREE ENERGIE OF THE ION-ELECTRON SYSTEM (eV)
  ---------------------------------------------------
  free  energy   TOTEN  =      -309.71380081 eV
  energy  without entropy=     -309.71380081  energy(sigma->0) =     -309.71380081
  Edisp (eV):   -1.76221
  in kB      -3.00227    -3.23479    -2.65831     0.00000     0.00000     0.00000
  external pressure =       -2.97 kB  Pullay stress =        0.00 kB
 VOLUME and BASIS-vectors are now :
 -----------------------------------------------------------------------------
  energy-cutoff  :      600.00
  volume of cell :      343.11
      direct lattice vectors                 reciprocal lattice vectors
     4.983268841 -4.301551682  0.000000000     0.100335747 -0.116237125  0.000000000
     4.983268841  4.301551682  0.000000000     0.100335747  0.116237125  0.000000000
     0.000000000  0.000000000  8.003154934     0.000000000  0.000000000  0.124950724
  length of vectors
     6.583032372  6.583032372  8.003154934     0.153552373  0.153552373  0.124950724

VASP's OUTCAR for SnB5O7F3, relaxed in r2SCAN+rVV10
  FREE ENERGIE OF THE ION-ELECTRON SYSTEM (eV)
  ---------------------------------------------------
  free  energy   TOTEN  =      -302.4218074885 eV
  energy  without entropy=     -302.4218074885  energy(sigma->0) =     -302.42180749
  in kB       -3.9786783     -2.2759121     -2.9416708      0.0000000      0.0000000      0.0000000
  external PRESSURE =      -3.0654204 kB  Pullay stress =       0.0000000 kB
 VOLUME and BASIS-vectors are now :
 -----------------------------------------------------------------------------
  energy-cutoff  :      600.00
  volume of cell :      339.75
      direct lattice vectors                 reciprocal lattice vectors
     4.979103309 -4.279680860  0.000000000     0.100419688 -0.116831141  0.000000000
     4.979103309  4.279680860  0.000000000     0.100419688  0.116831141  0.000000000
     0.000000000  0.000000000  7.971886665     0.000000000  0.000000000  0.125440820
  length of vectors
     6.565602640  6.565602640  7.971886665     0.154057227  0.154057227  0.125440820

VASP's OUTCAR for BF3 gas, relaxed in r2SCAN+D3(BJ)
  FREE ENERGIE OF THE ION-ELECTRON SYSTEM (eV)
  ---------------------------------------------------
  free  energy   TOTEN  =       -28.39631127 eV
  energy  without entropy=      -28.39631127  energy(sigma->0) =      -28.39631127
 Edisp (eV)   -0.00782
  in kB      -0.04500    -0.05169    -0.05510     0.00256    -0.00313     0.00062
  external pressure =       -0.05 kB  Pullay stress =        0.00 kB
 VOLUME and BASIS-vectors are now :
 -----------------------------------------------------------------------------
  energy-cutoff  :      600.00
  volume of cell :     2217.96
      direct lattice vectors                 reciprocal lattice vectors
    12.957530000  0.000000000 -0.000000000     0.077175202 -0.000000000 -0.000000000
     0.000000000 12.998840000 -0.000000000    -0.000000000  0.076929941 -0.000000000
     0.000000000  0.000000000 13.168240000     0.000000000 -0.000000000  0.075940293
  length of vectors
    12.957530000 12.998840000 13.168240000     0.077175202  0.076929941  0.075940293

VASP's OUTCAR for BF3 gas, relaxed in r2SCAN+D4
  FREE ENERGIE OF THE ION-ELECTRON SYSTEM (eV)
  ---------------------------------------------------
  free  energy   TOTEN  =       -28.39785117 eV
  energy  without entropy=      -28.39785117  energy(sigma->0) =      -28.39785117
  Edisp (eV):   -0.00940
  in kB      -0.06338    -0.06916    -0.07257     0.00140    -0.00267     0.00071
  external pressure =       -0.07 kB  Pullay stress =        0.00 kB
 VOLUME and BASIS-vectors are now :
 -----------------------------------------------------------------------------
  energy-cutoff  :      600.00
  volume of cell :     2217.96
      direct lattice vectors                 reciprocal lattice vectors
    12.957530000  0.000000000 -0.000000000     0.077175202 -0.000000000 -0.000000000
     0.000000000 12.998840000 -0.000000000    -0.000000000  0.076929941 -0.000000000
     0.000000000  0.000000000 13.168240000     0.000000000 -0.000000000  0.075940293
  length of vectors
    12.957530000 12.998840000 13.168240000     0.077175202  0.076929941  0.075940293

VASP's OUTCAR for BF3 gas, relaxed in r2SCAN+rVV10
  FREE ENERGIE OF THE ION-ELECTRON SYSTEM (eV)
  ---------------------------------------------------
  free  energy   TOTEN  =       -27.3694823476 eV
  energy  without entropy=      -27.3694823476  energy(sigma->0) =      -27.36948235
  in kB       -0.0486631     -0.0588766     -0.0689054      0.0074561     -0.0066592      0.0000993
  external PRESSURE =      -0.0588150 kB  Pullay stress =       0.0000000 kB
 VOLUME and BASIS-vectors are now :
 -----------------------------------------------------------------------------
  energy-cutoff  :      600.00
  volume of cell :     2217.96
      direct lattice vectors                 reciprocal lattice vectors
    12.957530000  0.000000000  0.000000000     0.077175202 -0.000000000 -0.000000000
     0.000000000 12.998840000 -0.000000000     0.000000000  0.076929941  0.000000000
     0.000000000 -0.000000000 13.168240000     0.000000000  0.000000000  0.075940293
  length of vectors
    12.957530000 12.998840000 13.168240000     0.077175202  0.076929941  0.075940293

VASP's OUTCAR for Sn3BF9, relaxed in r2SCAN+D3(BJ)
  FREE ENERGIE OF THE ION-ELECTRON SYSTEM (eV)
  ---------------------------------------------------
  free  energy   TOTEN  =      -577.90383433 eV
  energy  without entropy=     -577.90383433  energy(sigma->0) =     -577.90383433
 Edisp (eV)   -2.64907
  in kB      -4.28556    -3.39190    -4.50867     0.00000     0.00000     0.19824
  external pressure =       -4.06 kB  Pullay stress =        0.00 kB
 VOLUME and BASIS-vectors are now :
 -----------------------------------------------------------------------------
  energy-cutoff  :      600.00
  volume of cell :      826.84
      direct lattice vectors                 reciprocal lattice vectors
     0.000000000 -7.613277396  0.000000000     0.000000000 -0.131349476  0.000000000
   -10.127941650  0.000000000 -0.030402956    -0.098701614  0.000000000 -0.011703157
     1.271020694  0.000000000-10.719483206     0.000279941  0.000000000 -0.093254886
  length of vectors
     7.613277396 10.127987283 10.794573350     0.131349476  0.099393021  0.093255307

VASP's OUTCAR for Sn3BF9, relaxed in r2SCAN+D4
  FREE ENERGIE OF THE ION-ELECTRON SYSTEM (eV)
  ---------------------------------------------------
  free  energy   TOTEN  =      -578.11790876 eV
  energy  without entropy=     -578.11790876  energy(sigma->0) =     -578.11790876
  Edisp (eV):   -2.86142
  in kB      -3.66506    -3.16633    -3.72767     0.00000     0.00000    -0.01045
  external pressure =       -3.52 kB  Pullay stress =        0.00 kB
 VOLUME and BASIS-vectors are now :
 -----------------------------------------------------------------------------
  energy-cutoff  :      600.00
  volume of cell :      830.54
      direct lattice vectors                 reciprocal lattice vectors
    -0.000000000 -7.640685820  0.000000000    -0.000000000 -0.130878304  0.000000000
   -10.143111601  0.000000000 -0.034641271    -0.098549222  0.000000000 -0.011669294
     1.268451933 -0.000000000-10.712297997     0.000318687 -0.000000000 -0.093312916
  length of vectors
     7.640685820 10.143170755 10.787135797     0.130878304  0.099237703  0.093313460

VASP's OUTCAR for Sn3BF9, relaxed in r2SCAN+rVV10
  FREE ENERGIE OF THE ION-ELECTRON SYSTEM (eV)
  ---------------------------------------------------
  free  energy   TOTEN  =      -560.4507776989 eV
  energy  without entropy=     -560.4507776989  energy(sigma->0) =     -560.45077770
  in kB       -3.3795805     -3.5835459     -3.5549479      0.0000000      0.0000000     -0.1020610
  external PRESSURE =      -3.5060248 kB  Pullay stress =       0.0000000 kB
 VOLUME and BASIS-vectors are now :
 -----------------------------------------------------------------------------
  energy-cutoff  :      600.00
  volume of cell :      802.14
      direct lattice vectors                 reciprocal lattice vectors
     0.000000000 -7.512437935  0.000000000     0.000000000 -0.133112581  0.000000000
   -10.004825049  0.000000000  0.003136882    -0.099955544  0.000000000 -0.012027686
     1.284260740  0.000000000-10.672791287    -0.000029378  0.000000000 -0.093699736
  length of vectors
     7.512437935 10.004825541 10.749781370     0.133112581  0.100676591  0.093699741

VASP's OUTCAR for Sn2OF2, relaxed in r2SCAN+D3(BJ)
  FREE ENERGIE OF THE ION-ELECTRON SYSTEM (eV)
  ---------------------------------------------------
  free  energy   TOTEN  =      -144.26410112 eV
  energy  without entropy=     -144.26410112  energy(sigma->0) =     -144.26410112
 Edisp (eV)   -0.76660
  in kB      -2.59749    -2.39275    -2.12608     0.00000     0.00000    -0.11225
  external pressure =       -2.37 kB  Pullay stress =        0.00 kB
 VOLUME and BASIS-vectors are now :
 -----------------------------------------------------------------------------
  energy-cutoff  :      600.00
  volume of cell :      183.21
      direct lattice vectors                 reciprocal lattice vectors
    -0.647008838 -0.000000000  5.001716981     0.000088474  0.000000000  0.199942789
     4.623586132 -3.961323708 -0.002045920     0.108147357 -0.126220435  0.013989655
     4.623586132  3.961323708 -0.002045920     0.108147357  0.126220435  0.013989655
  length of vectors
     5.043391041  6.088484083  6.088484083     0.199942809  0.166802756  0.166802756

VASP's OUTCAR for Sn2OF2, relaxed in r2SCAN+D4
  FREE ENERGIE OF THE ION-ELECTRON SYSTEM (eV)
  ---------------------------------------------------
  free  energy   TOTEN  =      -144.23853377 eV
  energy  without entropy=     -144.23853377  energy(sigma->0) =     -144.23853377
  Edisp (eV):   -0.73528
  in kB      -2.51540    -2.43179    -1.95459     0.00000     0.00000    -0.51461
  external pressure =       -2.30 kB  Pullay stress =        0.00 kB
 VOLUME and BASIS-vectors are now :
 -----------------------------------------------------------------------------
  energy-cutoff  :      600.00
  volume of cell :      184.53
      direct lattice vectors                 reciprocal lattice vectors
    -0.639585103 -0.000000000  5.002359704    -0.000282487  0.000000000  0.199869539
     4.636897993 -3.976905676  0.006553588     0.107811227 -0.125725889  0.013784386
     4.636897993  3.976905676  0.006553588     0.107811227  0.125725889  0.013784386
  length of vectors
     5.043081569  6.108735115  6.108735115     0.199869738  0.166193469  0.166193469

VASP's OUTCAR for Sn2OF2, relaxed in r2SCAN+rVV10
  FREE ENERGIE OF THE ION-ELECTRON SYSTEM (eV)
  ---------------------------------------------------
  free  energy   TOTEN  =      -140.3744502169 eV
  energy  without entropy=     -140.3744502169  energy(sigma->0) =     -140.37445022
  in kB       -2.0817266     -2.1780529     -2.1068166      0.0000000      0.0000000     -0.1394449
  external PRESSURE =      -2.1221987 kB  Pullay stress =       0.0000000 kB
 VOLUME and BASIS-vectors are now :
 -----------------------------------------------------------------------------
  energy-cutoff  :      600.00
  volume of cell :      180.89
      direct lattice vectors                 reciprocal lattice vectors
    -0.640873732 -0.000000000  4.978514728     0.000099194  0.000000000  0.200875889
     4.613054933 -3.938332394 -0.002277957     0.108394934 -0.126957288  0.013953452
     4.613054933  3.938332394 -0.002277957     0.108394934  0.126957288  0.013953452
  length of vectors
     5.019594410  6.065537326  6.065537326     0.200875913  0.167518099  0.167518099
